# Thermal expansion and heat capacity: Al3Co2Cu9B2P2Cl36, polymorph S2437

The nominal charges in Al3Co2Cu9B2P2Cl36 are Al +3, Co +3, Cu +1, B +3, P +3 and Cl -1.

Thermal expansion and heat capacity of polymorph S2437, from harmonic phonons in the learned potential
| T (K) | Heat capacity at a fixed cell (J/(K mol of atoms)) | Vibrational entropy (J/(K mol of atoms)) |
| --- | --- | --- |
| 50 | 9.26 | 7.25 |
| 100 | 14.89 | 15.59 |
| 150 | 18.15 | 22.30 |
| 200 | 20.15 | 27.81 |
| 250 | 21.43 | 32.46 |
| 300 | 22.28 | 36.45 |
| 350 | 22.87 | 39.93 |
| 400 | 23.29 | 43.01 |
| 450 | 23.60 | 45.77 |
| 500 | 23.83 | 48.27 |
| 600 | 24.14 | 52.65 |
| 700 | 24.34 | 56.38 |
| 800 | 24.47 | 59.64 |
| 900 | 24.56 | 62.53 |
| 1000 | 24.63 | 65.12 |

Limits and warnings
Polymorph S2437's thermal expansion couldn't be calculated. To first order, warming to 300 K would strain it by 1.5% in the mean and 7.2% along one direction, and that theory is used only up to 1.7% and 3%. On the 8×8×6 mesh that gives the expansion, which can miss softer modes between its points, its lowest interpolated branch reaches 0.25i THz, and so soft a branch can make the strains from warming far too large.
For these phonons DFT's structure of S2437 was relaxed afresh in the learned potential, which changed it by 3.3% in volume and up to 0.59 Å in an atom's place. The phonons are those of the result, which can differ from the search's structure too.
With the force constants interpolated between the supercell's own wave vectors, S2437 has imaginary modes down to 0.26i THz, which are left out of any sum that meets them. At q = (−6/19, −4/19, −5/19) in the conventional cell's reciprocal axes, interpolation gives 0.26i THz, and a supercell that holds that wave vector gives 0.35 THz. So that mode is an artefact of the interpolation.
The potential has no spins, so magnetic order, its heat capacity and its coupling to the lattice are left out.
In S2437 70% of the rms force at 300 K isn't harmonic, so its values at that temperature and above are rough.
For Cu in S2437 58% of the rms force isn't harmonic at 100 K, so that element's motion is rough from there.
No separate long-range electric term is added to the phonons, so the splitting of longitudinal from transverse optical modes is missing at Γ and rough near it.
Values above room temperature assume that the phase survives.

Wall time and hardware
The relaxation and the phonons at rest, under strain and at each volume, with their tests, in the learned potential, for S2437 (54 atoms in the cell): 18 s on one H100 and 20 CPU cores, both shared with up to five other calculations.
